# A search under pressure: La4Pr3Mo4O24

DFT here is VASP in r²SCAN+rVV10.

O at 10 GPa, as DFT relaxed it:
C2/m; a 4.864, b 2.819, c 3.777, α 90.0, β 122.3, γ 90.0
O 4i 0.527 0.500 0.175
O–O contacts of 1.20 Å.

VASP's OSZICAR for O at 10 GPa, and the stress from its OUTCAR, to which the script adds a correction for the finite basis (the Pulay stress):
       N       E                     dE             d eps       ncg     rms          rms(c)
DAV:   1     0.280523576900E+03    0.28052E+03   -0.13784E+04 25916   0.112E+03
DAV:   2    -0.747323141880E+01   -0.28800E+03   -0.25850E+03 31839   0.581E+02
DAV:   3    -0.309879573250E+02   -0.23515E+02   -0.22802E+02 39510   0.147E+02
DAV:   4    -0.314765666948E+02   -0.48861E+00   -0.48779E+00 35536   0.276E+01
DAV:   5    -0.314883261440E+02   -0.11759E-01   -0.11756E-01 38716   0.421E+00
DAV:   6    -0.314887711913E+02   -0.44505E-03   -0.44500E-03 36091   0.863E-01    0.830E+00
DAV:   7    -0.226786276906E+02    0.88101E+01   -0.14622E+00 38802   0.191E+01    0.613E+00
DAV:   8    -0.228796796773E+02   -0.20105E+00   -0.49006E-01 41069   0.795E+00    0.317E+00
DAV:   9    -0.228151712867E+02    0.64508E-01   -0.25997E-01 41377   0.545E+00    0.149E+00
DAV:  10    -0.228522448417E+02   -0.37074E-01   -0.60936E-02 36307   0.312E+00    0.493E-01
DAV:  11    -0.228544726904E+02   -0.22278E-02   -0.64532E-03 38492   0.896E-01    0.192E-01
DAV:  12    -0.228543925789E+02    0.80112E-04   -0.73983E-04 39001   0.379E-01    0.104E-01
DAV:  13    -0.228546733589E+02   -0.28078E-03   -0.26917E-04 33572   0.184E-01    0.191E-02
DAV:  14    -0.228546794397E+02   -0.60809E-05   -0.15472E-05 37826   0.361E-02    0.117E-02
DAV:  15    -0.228546823192E+02   -0.28794E-05   -0.10613E-05 38277   0.357E-02    0.587E-03
DAV:  16    -0.228546816553E+02    0.66385E-06   -0.74101E-07 21325   0.104E-02
   1 F= -.22854682E+02 E0= -.22854682E+02  d E =-.116844E-10  mag=     4.0000
  in kB      94.63332    93.44672    96.09472     0.00000     0.00000     0.69039
  external pressure =       94.72 kB  Pullay stress =        0.00 kB

La2Mo2O9 at 10 GPa, as DFT relaxed it:
Pc; a 5.336, b 8.288, c 8.627, α 90.0, β 126.6, γ 90.0
La 2a 0.980 0.935 0.670
La 2a 0.106 0.565 0.362
Mo 2a 0.608 0.317 0.348
Mo 2a 0.452 0.232 0.704
O 2a 0.507 0.634 0.037
O 2a 0.034 0.360 0.569
O 2a 0.604 0.892 0.897
O 2a 0.743 0.685 0.701
O 2a 0.188 0.324 0.156
O 2a 0.839 0.154 0.821
O 2a 0.370 0.831 0.370
O 2a 0.597 0.561 0.344
O 2a 0.221 0.081 0.523
La has 10 O at 2.39–2.83 Å (uncounted ones from 2.88); Mo has 6 O at 1.78–2.09 Å.

VASP's OSZICAR for La2Mo2O9 at 10 GPa, and the stress from its OUTCAR, to which the script adds a correction for the finite basis (the Pulay stress):
       N       E                     dE             d eps       ncg     rms          rms(c)
DAV:   1    -0.404608209789E+03   -0.40461E+03   -0.25996E+01 10408   0.615E+01    0.985E+00
DAV:   2    -0.402722496123E+03    0.18857E+01   -0.90822E+00 11520   0.410E+01    0.691E+00
DAV:   3    -0.402536400627E+03    0.18610E+00   -0.22551E+00 11832   0.157E+01    0.644E+00
DAV:   4    -0.402529339498E+03    0.70611E-02   -0.62380E-01 11920   0.847E+00    0.338E+00
DAV:   5    -0.402511384733E+03    0.17955E-01   -0.18914E-01 11936   0.509E+00    0.921E-01
DAV:   6    -0.402514217098E+03   -0.28324E-02   -0.94065E-02 11912   0.323E+00    0.820E-01
DAV:   7    -0.402516216455E+03   -0.19994E-02   -0.27221E-02 11872   0.245E+00    0.581E-01
DAV:   8    -0.402516362756E+03   -0.14630E-03   -0.60641E-03 11920   0.949E-01    0.325E-01
DAV:   9    -0.402516320320E+03    0.42436E-04   -0.24957E-03 11640   0.613E-01    0.112E-01
DAV:  10    -0.402516442407E+03   -0.12209E-03   -0.10664E-03 11904   0.347E-01    0.721E-02
DAV:  11    -0.402516459091E+03   -0.16683E-04   -0.28237E-04 10648   0.209E-01    0.573E-02
DAV:  12    -0.402516466767E+03   -0.76760E-05   -0.87596E-05  7880   0.121E-01    0.307E-02
DAV:  13    -0.402516463578E+03    0.31892E-05   -0.25527E-05  6128   0.943E-02
   1 F= -.40251646E+03 E0= -.40251646E+03  d E =-.269229E-25
  in kB      96.92578    97.45654    97.47083     0.00000     0.00000    -0.07078
  external pressure =       97.28 kB  Pullay stress =        0.00 kB

La2MoO6 at 10 GPa, as DFT relaxed it:
P-3; a 8.752, b 8.752, c 5.109, α 90.0, β 90.0, γ 120.0
La 6g 0.910 0.624 0.255
Mo 2d 0.667 0.333 0.757
Mo 1a 0.000 0.000 0.000
O 6g 0.640 0.485 0.991
O 6g 0.157 0.645 0.485
O 6g 0.047 0.201 0.212
La has 9 O at 2.39–2.76 Å; Mo has 6 O at 1.88–1.93 Å.

VASP's OSZICAR for La2MoO6 at 10 GPa, and the stress from its OUTCAR, to which the script adds a correction for the finite basis (the Pulay stress):
       N       E                     dE             d eps       ncg     rms          rms(c)
DAV:   1    -0.448457205285E+03   -0.44846E+03   -0.79877E+01  5764   0.152E+02    0.129E+01
DAV:   2    -0.449487052063E+03   -0.10298E+01   -0.65078E+01  7264   0.756E+01    0.292E+01
DAV:   3    -0.449022173972E+03    0.46488E+00   -0.89859E+00  7280   0.363E+01    0.275E+01
DAV:   4    -0.448223447087E+03    0.79873E+00   -0.17270E+00  7280   0.173E+01    0.226E+01
DAV:   5    -0.445400210232E+03    0.28232E+01   -0.18654E+01  6772   0.338E+01    0.970E+00
DAV:   6    -0.445628691447E+03   -0.22848E+00   -0.40879E+00  7136   0.309E+01    0.774E+00
DAV:   7    -0.445700961528E+03   -0.72270E-01   -0.75666E-01  7264   0.917E+00    0.506E+00
DAV:   8    -0.445704523944E+03   -0.35624E-02   -0.15556E-01  7144   0.576E+00    0.467E+00
DAV:   9    -0.445703584121E+03    0.93982E-03   -0.22954E-01  6976   0.508E+00    0.135E+00
DAV:  10    -0.445707157672E+03   -0.35736E-02   -0.61345E-02  7072   0.329E+00    0.117E+00
DAV:  11    -0.445699955161E+03    0.72025E-02   -0.10347E-02  7192   0.147E+00    0.759E-01
DAV:  12    -0.445693669703E+03    0.62855E-02   -0.26840E-02  7128   0.144E+00    0.380E-01
DAV:  13    -0.445694443104E+03   -0.77340E-03   -0.76609E-03  7192   0.115E+00    0.534E-01
DAV:  14    -0.445694649802E+03   -0.20670E-03   -0.15211E-03  7264   0.450E-01    0.450E-01
DAV:  15    -0.445696170245E+03   -0.15204E-02   -0.44285E-03  6944   0.799E-01    0.634E-01
DAV:  16    -0.445695958196E+03    0.21205E-03   -0.13323E-03  7144   0.513E-01    0.780E-01
DAV:  17    -0.445694811766E+03    0.11464E-02   -0.16751E-03  7216   0.406E-01    0.552E-01
DAV:  18    -0.445694718194E+03    0.93572E-04   -0.10787E-03  6968   0.281E-01    0.211E-01
DAV:  19    -0.445694684005E+03    0.34188E-04   -0.45045E-04  6144   0.241E-01    0.700E-02
DAV:  20    -0.445694699891E+03   -0.15886E-04   -0.22578E-04  5480   0.187E-01    0.482E-02
DAV:  21    -0.445694707217E+03   -0.73252E-05   -0.72787E-05  4704   0.128E-01
   1 F= -.44569471E+03 E0= -.44569471E+03  d E =-.138893E-22
  in kB      95.59582    95.59582    95.03164    -0.00000     0.00000     0.00000
  external pressure =       95.41 kB  Pullay stress =        0.00 kB
